# Tests for magnetic moments: Ba5Eu2Se4O16

The nominal charges in Ba5Eu2Se4O16 are Ba +2, Eu +3, Se +4 and O -2.

Our DFT code, spin-polarised r²SCAN+U with U in eV of Eu 3.58, polymorph S2, seeded moments: free atoms (some lines and columns)
Crystal: 54 atoms, lattice volume = 958.976 Å³
Starting moments: Σ|m| = 24.64 μB on 10 of 54 sites
SCF iter   1: F=-156666.001645 eV  dr2=2.24e2  M=28.240 μB ∫|m|=29.152 μB
SCF iter   2: F=-156687.841798 eV  dr2=1.88e2  M=28.088 μB ∫|m|=29.156 μB
SCF iter  29: F=-156821.586412 eV  dr2=1.28e-2  M=24.000 μB ∫|m|=25.239 μB
SCF iter  56: F=-156821.645960 eV  dr2=3.91e-6  M=24.000 μB ∫|m|=25.172 μB
SCF converged after 56 iterations
Magnetization: 24.0000 μB (256.0000 up, 232.0000 down)
Absolute magnetization: 25.1722 μB (∫|ρ↑−ρ↓|, with the PAW one-centre terms)
E sigma→0 (E₀):  -156821.645960 eV

Our DFT code, spin-polarised r²SCAN+U with U in eV of Eu 3.58, polymorph S2, seeded moments: nominal charges (some lines and columns)
Crystal: 54 atoms, lattice volume = 958.976 Å³
Starting moments: Σ|m| = 23.44 μB on 10 of 54 sites
SCF iter   1: dr2=1.42e2  M=24.000 μB ∫|m|=25.136 μB
SCF iter   2: dr2=6.04e1  M=24.000 μB ∫|m|=25.360 μB
SCF iter  30: F=-156821.378748 eV  dr2=1.05e-5  M=24.000 μB ∫|m|=25.186 μB
SCF iter  59: F=-156821.382386 eV  dr2=2.05e-6  M=24.000 μB ∫|m|=25.188 μB
SCF converged after 59 iterations
Magnetization: 24.0000 μB (256.0000 up, 232.0000 down)
Absolute magnetization: 25.1846 μB (∫|ρ↑−ρ↓|, with the PAW one-centre terms)
E sigma→0 (E₀):  -156821.382386 eV

Our DFT code, spin-polarised r²SCAN+U with U in eV of Eu 3.58, polymorph S2, seeded moments: last state (some lines and columns)
Crystal: 54 atoms, lattice volume = 958.976 Å³
Starting moments: Σ|m| = 23.94 μB on 4 of 54 sites
SCF iter   1: dr2=1.41e2  M=24.000 μB ∫|m|=25.430 μB
SCF iter   2: dr2=6.06e1  M=24.000 μB ∫|m|=25.197 μB
SCF iter  10: F=-156821.630972 eV  dr2=8.41e-4  M=24.000 μB ∫|m|=25.170 μB
SCF iter  19: F=-156821.657638 eV  dr2=2.22e-6  M=24.000 μB ∫|m|=25.180 μB
SCF converged after 19 iterations
Magnetization: 24.0000 μB (256.0000 up, 232.0000 down)
Absolute magnetization: 25.1801 μB (∫|ρ↑−ρ↓|, with the PAW one-centre terms)
E sigma→0 (E₀):  -156821.657638 eV

Our DFT code, spin-polarised r²SCAN+U with U in eV of Eu 3.87, polymorph S11, seeded moments: free atoms (some lines and columns)
Crystal: 54 atoms, lattice volume = 951.777 Å³
Starting moments: Σ|m| = 24.88 μB on 12 of 54 sites
SCF iter   1: F=-156663.282071 eV  dr2=2.27e2  M=28.105 μB ∫|m|=28.997 μB
SCF iter   2: F=-156757.152045 eV  dr2=1.01e2  M=24.977 μB ∫|m|=27.092 μB
SCF iter  36: F=-156821.093722 eV  dr2=7.41e-5  M=24.000 μB ∫|m|=25.346 μB
SCF iter  70: F=-156821.073171 eV  dr2=1.50e-6  M=24.000 μB ∫|m|=25.343 μB
SCF converged after 70 iterations
Magnetization: 24.0000 μB (256.0000 up, 232.0000 down)
Absolute magnetization: 25.3403 μB (∫|ρ↑−ρ↓|, with the PAW one-centre terms)
E sigma→0 (E₀):  -156821.073171 eV

Our DFT code, spin-polarised r²SCAN+U with U in eV of Eu 3.87, polymorph S11, seeded moments: nominal charges (some lines and columns)
Crystal: 54 atoms, lattice volume = 951.777 Å³
Starting moments: Σ|m| = 23.68 μB on 12 of 54 sites
SCF iter   1: dr2=1.44e2  M=24.000 μB ∫|m|=25.054 μB
SCF iter   2: dr2=6.13e1  M=24.000 μB ∫|m|=25.281 μB
SCF iter  23: F=-156820.797921 eV  dr2=2.22e-5  M=24.000 μB ∫|m|=25.266 μB
SCF iter  45: F=-156820.800905 eV  dr2=2.85e-6  M=24.000 μB ∫|m|=25.264 μB
SCF converged after 45 iterations
Magnetization: 24.0000 μB (256.0000 up, 232.0000 down)
Absolute magnetization: 25.2616 μB (∫|ρ↑−ρ↓|, with the PAW one-centre terms)
E sigma→0 (E₀):  -156820.800905 eV

Our DFT code, spin-polarised r²SCAN+U with U in eV of Eu 3.87, polymorph S11, seeded moments: last state (some lines and columns)
Crystal: 54 atoms, lattice volume = 951.777 Å³
Starting moments: Σ|m| = 24.02 μB on 4 of 54 sites
SCF iter   1: dr2=1.43e2  M=24.000 μB ∫|m|=25.409 μB
SCF iter   2: dr2=6.13e1  M=24.000 μB ∫|m|=25.171 μB
SCF iter  11: F=-156821.193926 eV  dr2=4.33e-4  M=24.000 μB ∫|m|=25.185 μB
SCF iter  20: F=-156821.208757 eV  dr2=3.99e-6  M=24.000 μB ∫|m|=25.169 μB
SCF converged after 20 iterations
Magnetization: 24.0000 μB (256.0000 up, 232.0000 down)
Absolute magnetization: 25.1694 μB (∫|ρ↑−ρ↓|, with the PAW one-centre terms)
E sigma→0 (E₀):  -156821.208757 eV

Our DFT code, spin-polarised r²SCAN+U with U in eV of Eu 3.88, polymorph S3, seeded moments: free atoms (some lines and columns)
Crystal: 54 atoms, lattice volume = 946.523 Å³
Starting moments: Σ|m| = 24.88 μB on 12 of 54 sites
SCF iter   1: F=-156660.315096 eV  dr2=2.31e2  M=28.185 μB ∫|m|=29.047 μB
SCF iter   2: F=-156779.125164 eV  dr2=6.70e1  M=24.000 μB ∫|m|=25.491 μB
SCF iter  35: F=-156821.132880 eV  dr2=1.31e-3  M=24.000 μB ∫|m|=25.347 μB
SCF iter  68: F=-156821.131904 eV  dr2=1.40e-6  M=24.000 μB ∫|m|=25.362 μB
SCF converged after 68 iterations
Magnetization: 24.0000 μB (256.0000 up, 232.0000 down)
Absolute magnetization: 25.3597 μB (∫|ρ↑−ρ↓|, with the PAW one-centre terms)
E sigma→0 (E₀):  -156821.131904 eV

Our DFT code, spin-polarised r²SCAN+U with U in eV of Eu 3.88, polymorph S3, seeded moments: nominal charges (some lines and columns)
Crystal: 54 atoms, lattice volume = 946.523 Å³
Starting moments: Σ|m| = 23.68 μB on 12 of 54 sites
SCF iter   1: dr2=1.47e2  M=24.000 μB ∫|m|=25.053 μB
SCF iter   2: dr2=6.22e1  M=24.000 μB ∫|m|=25.276 μB
SCF iter  21: F=-156820.929519 eV  dr2=2.69e-5  M=24.000 μB ∫|m|=25.300 μB
SCF iter  40: F=-156820.927723 eV  dr2=1.99e-6  M=24.000 μB ∫|m|=25.297 μB
SCF converged after 40 iterations
Magnetization: 24.0000 μB (256.0000 up, 232.0000 down)
Absolute magnetization: 25.2942 μB (∫|ρ↑−ρ↓|, with the PAW one-centre terms)
E sigma→0 (E₀):  -156820.927723 eV

Our DFT code, spin-polarised r²SCAN+U with U in eV of Eu 3.88, polymorph S3, seeded moments: last state (some lines and columns)
Crystal: 54 atoms, lattice volume = 946.523 Å³
Starting moments: Σ|m| = 24.02 μB on 4 of 54 sites
SCF iter   1: dr2=1.46e2  M=24.000 μB ∫|m|=25.403 μB
SCF iter   2: dr2=6.24e1  M=24.000 μB ∫|m|=25.174 μB
SCF iter  12: F=-156821.295426 eV  dr2=3.10e-4  M=24.000 μB ∫|m|=25.196 μB
SCF iter  22: F=-156821.303879 eV  dr2=1.45e-6  M=24.000 μB ∫|m|=25.181 μB
SCF converged after 22 iterations
Magnetization: 24.0000 μB (256.0000 up, 232.0000 down)
Absolute magnetization: 25.1813 μB (∫|ρ↑−ρ↓|, with the PAW one-centre terms)
E sigma→0 (E₀):  -156821.303879 eV

Our DFT code, spin-polarised r²SCAN+U with U in eV of Eu 3.59, polymorph S4, seeded moments: free atoms (some lines and columns)
Crystal: 54 atoms, lattice volume = 955.781 Å³
Starting moments: Σ|m| = 24.86 μB on 12 of 54 sites
SCF iter   1: F=-156665.603538 eV  dr2=2.23e2  M=28.175 μB ∫|m|=29.046 μB
SCF iter   2: F=-156751.452092 eV  dr2=1.08e2  M=24.993 μB ∫|m|=27.056 μB
SCF iter  21: F=-156769.797485 eV  dr2=5.48e1  M=24.000 μB ∫|m|=25.400 μB
SCF iter  41: F=-156821.471163 eV  dr2=7.75e-7  M=12.000 μB ∫|m|=25.046 μB
SCF converged after 41 iterations
Magnetization: 12.0000 μB (250.0000 up, 238.0000 down)
Absolute magnetization: 25.0492 μB (∫|ρ↑−ρ↓|, with the PAW one-centre terms)
E sigma→0 (E₀):  -156821.471163 eV

Our DFT code, spin-polarised r²SCAN+U with U in eV of Eu 3.59, polymorph S4, seeded moments: nominal charges (some lines and columns)
Crystal: 54 atoms, lattice volume = 955.781 Å³
Starting moments: Σ|m| = 23.66 μB on 12 of 54 sites
SCF iter   1: dr2=1.43e2  M=24.000 μB ∫|m|=25.036 μB
SCF iter   2: dr2=6.07e1  M=24.000 μB ∫|m|=25.301 μB
SCF iter  14: F=-156821.089513 eV  dr2=5.97e-4  M=24.000 μB ∫|m|=25.304 μB
SCF iter  27: F=-156821.095847 eV  dr2=3.67e-6  M=24.000 μB ∫|m|=25.312 μB
SCF converged after 27 iterations
Magnetization: 24.0000 μB (256.0000 up, 232.0000 down)
Absolute magnetization: 25.3089 μB (∫|ρ↑−ρ↓|, with the PAW one-centre terms)
E sigma→0 (E₀):  -156821.095847 eV

Our DFT code, spin-polarised r²SCAN+U with U in eV of Eu 3.59, polymorph S4, seeded moments: last state (some lines and columns)
Crystal: 54 atoms, lattice volume = 955.781 Å³
Starting moments: Σ|m| = 23.94 μB on 4 of 54 sites
SCF iter   1: dr2=1.42e2  M=24.000 μB ∫|m|=25.371 μB
SCF iter   2: dr2=6.08e1  M=24.000 μB ∫|m|=25.161 μB
SCF iter  11: F=-156821.453988 eV  dr2=5.24e-4  M=24.000 μB ∫|m|=25.173 μB
SCF iter  20: F=-156821.468696 eV  dr2=1.89e-6  M=24.000 μB ∫|m|=25.186 μB
SCF converged after 20 iterations
Magnetization: 24.0000 μB (256.0000 up, 232.0000 down)
Absolute magnetization: 25.1869 μB (∫|ρ↑−ρ↓|, with the PAW one-centre terms)
E sigma→0 (E₀):  -156821.468696 eV

Our DFT code, spin-polarised r²SCAN+U with U in eV of Eu 3.62, polymorph S5, seeded moments: free atoms (some lines and columns)
Crystal: 54 atoms, lattice volume = 957.344 Å³
Starting moments: Σ|m| = 24.89 μB on 12 of 54 sites
SCF iter   1: F=-156666.296344 eV  dr2=2.23e2  M=28.256 μB ∫|m|=29.091 μB
SCF iter   2: F=-156740.479300 eV  dr2=1.21e2  M=25.489 μB ∫|m|=27.780 μB
SCF iter  39: F=-156821.416040 eV  dr2=1.89e-5  M=24.000 μB ∫|m|=25.242 μB
SCF iter  77: F=-156821.424618 eV  dr2=1.07e-6  M=24.000 μB ∫|m|=25.254 μB
SCF converged after 77 iterations
Magnetization: 24.0000 μB (256.0000 up, 232.0000 down)
Absolute magnetization: 25.2541 μB (∫|ρ↑−ρ↓|, with the PAW one-centre terms)
E sigma→0 (E₀):  -156821.424618 eV

Our DFT code, spin-polarised r²SCAN+U with U in eV of Eu 3.62, polymorph S5, seeded moments: nominal charges (some lines and columns)
Crystal: 54 atoms, lattice volume = 957.344 Å³
Starting moments: Σ|m| = 23.69 μB on 12 of 54 sites
SCF iter   1: dr2=1.41e2  M=24.000 μB ∫|m|=25.034 μB
SCF iter   2: dr2=5.99e1  M=24.000 μB ∫|m|=25.273 μB
SCF iter  27: F=-156821.038521 eV  dr2=1.01e-5  M=24.000 μB ∫|m|=25.298 μB
SCF iter  52: F=-156821.043317 eV  dr2=3.73e-6  M=24.000 μB ∫|m|=25.298 μB
SCF converged after 52 iterations
Magnetization: 24.0000 μB (256.0000 up, 232.0000 down)
Absolute magnetization: 25.2952 μB (∫|ρ↑−ρ↓|, with the PAW one-centre terms)
E sigma→0 (E₀):  -156821.043317 eV

Our DFT code, spin-polarised r²SCAN+U with U in eV of Eu 3.62, polymorph S5, seeded moments: last state (some lines and columns)
Crystal: 54 atoms, lattice volume = 957.344 Å³
Starting moments: Σ|m| = 23.97 μB on 4 of 54 sites
SCF iter   1: dr2=1.40e2  M=24.000 μB ∫|m|=25.399 μB
SCF iter   2: dr2=6.01e1  M=24.000 μB ∫|m|=25.176 μB
SCF iter  11: F=-156821.442922 eV  dr2=5.41e-4  M=24.000 μB ∫|m|=25.191 μB
SCF iter  20: F=-156821.457678 eV  dr2=1.66e-6  M=24.000 μB ∫|m|=25.202 μB
SCF converged after 20 iterations
Magnetization: 24.0000 μB (256.0000 up, 232.0000 down)
Absolute magnetization: 25.2029 μB (∫|ρ↑−ρ↓|, with the PAW one-centre terms)
E sigma→0 (E₀):  -156821.457678 eV

Our DFT code, spin-polarised r²SCAN+U with U in eV of Eu 3.57, polymorph S6, seeded moments: free atoms (some lines and columns)
Crystal: 54 atoms, lattice volume = 943.939 Å³
Starting moments: Σ|m| = 24.43 μB on 8 of 54 sites
SCF iter   1: F=-156661.405966 eV  dr2=2.30e2  M=28.200 μB ∫|m|=29.151 μB
SCF iter   2: F=-156684.715556 eV  dr2=1.92e2  M=27.922 μB ∫|m|=29.171 μB
SCF iter  22: F=-156821.015881 eV  dr2=6.76e-1  M=24.000 μB ∫|m|=25.558 μB
SCF iter  42: F=-156821.376294 eV  dr2=2.73e-6  M=24.000 μB ∫|m|=25.193 μB
SCF converged after 42 iterations
Magnetization: 24.0000 μB (256.0000 up, 232.0000 down)
Absolute magnetization: 25.1939 μB (∫|ρ↑−ρ↓|, with the PAW one-centre terms)
E sigma→0 (E₀):  -156821.376294 eV

Our DFT code, spin-polarised r²SCAN+U with U in eV of Eu 3.57, polymorph S6, seeded moments: nominal charges (some lines and columns)
Crystal: 54 atoms, lattice volume = 943.939 Å³
Starting moments: Σ|m| = 23.23 μB on 8 of 54 sites
SCF iter   1: dr2=1.46e2  M=24.000 μB ∫|m|=25.173 μB
SCF iter   2: dr2=6.23e1  M=24.000 μB ∫|m|=25.385 μB
SCF iter  25: F=-156821.086915 eV  dr2=1.84e-5  M=24.000 μB ∫|m|=25.192 μB
SCF iter  49: F=-156821.091793 eV  dr2=1.57e-6  M=24.000 μB ∫|m|=25.191 μB
SCF converged after 49 iterations
Magnetization: 24.0000 μB (256.0000 up, 232.0000 down)
Absolute magnetization: 25.1876 μB (∫|ρ↑−ρ↓|, with the PAW one-centre terms)
E sigma→0 (E₀):  -156821.091793 eV

Our DFT code, spin-polarised r²SCAN+U with U in eV of Eu 3.57, polymorph S6, seeded moments: last state (some lines and columns)
Crystal: 54 atoms, lattice volume = 943.939 Å³
Starting moments: Σ|m| = 23.96 μB on 4 of 54 sites
SCF iter   1: dr2=1.46e2  M=24.000 μB ∫|m|=25.391 μB
SCF iter   2: dr2=6.25e1  M=24.000 μB ∫|m|=25.146 μB
SCF iter  11: F=-156821.340827 eV  dr2=4.69e-4  M=24.000 μB ∫|m|=25.160 μB
SCF iter  20: F=-156821.355600 eV  dr2=1.12e-6  M=24.000 μB ∫|m|=25.172 μB
SCF converged after 20 iterations
Magnetization: 24.0000 μB (256.0000 up, 232.0000 down)
Absolute magnetization: 25.1726 μB (∫|ρ↑−ρ↓|, with the PAW one-centre terms)
E sigma→0 (E₀):  -156821.355600 eV

Our DFT code, spin-polarised r²SCAN+U with U in eV of Eu 3.96, polymorph S7, seeded moments: free atoms (some lines and columns)
Crystal: 54 atoms, lattice volume = 950.840 Å³
Starting moments: Σ|m| = 24.88 μB on 12 of 54 sites
SCF iter   1: F=-156664.583728 eV  dr2=2.25e2  M=28.155 μB ∫|m|=29.045 μB
SCF iter   2: F=-156739.785433 eV  dr2=1.21e2  M=25.457 μB ∫|m|=28.024 μB
SCF iter  32: F=-156821.235486 eV  dr2=1.88e-4  M=24.000 μB ∫|m|=25.220 μB
SCF iter  62: F=-156821.265968 eV  dr2=9.60e-7  M=24.000 μB ∫|m|=25.161 μB
SCF converged after 62 iterations
Magnetization: 24.0000 μB (256.0000 up, 232.0000 down)
Absolute magnetization: 25.1618 μB (∫|ρ↑−ρ↓|, with the PAW one-centre terms)
E sigma→0 (E₀):  -156821.265968 eV

Our DFT code, spin-polarised r²SCAN+U with U in eV of Eu 3.96, polymorph S7, seeded moments: nominal charges (some lines and columns)
Crystal: 54 atoms, lattice volume = 950.840 Å³
Starting moments: Σ|m| = 23.68 μB on 12 of 54 sites
SCF iter   1: dr2=1.41e2  M=24.000 μB ∫|m|=25.050 μB
SCF iter   2: dr2=5.99e1  M=24.000 μB ∫|m|=25.282 μB
SCF iter  22: F=-156820.865174 eV  dr2=1.72e-5  M=24.000 μB ∫|m|=25.256 μB
SCF iter  42: F=-156820.864020 eV  dr2=1.43e-6  M=24.000 μB ∫|m|=25.255 μB
SCF converged after 42 iterations
Magnetization: 24.0000 μB (256.0000 up, 232.0000 down)
Absolute magnetization: 25.2522 μB (∫|ρ↑−ρ↓|, with the PAW one-centre terms)
E sigma→0 (E₀):  -156820.864020 eV

Our DFT code, spin-polarised r²SCAN+U with U in eV of Eu 3.96, polymorph S7, seeded moments: last state (some lines and columns)
Crystal: 54 atoms, lattice volume = 950.840 Å³
Starting moments: Σ|m| = 24.05 μB on 4 of 54 sites
SCF iter   1: dr2=1.40e2  M=24.000 μB ∫|m|=25.406 μB
SCF iter   2: dr2=6.01e1  M=24.000 μB ∫|m|=25.191 μB
SCF iter  12: F=-156821.263982 eV  dr2=2.62e-4  M=24.000 μB ∫|m|=25.182 μB
SCF iter  22: F=-156821.272839 eV  dr2=3.09e-6  M=24.000 μB ∫|m|=25.155 μB
SCF converged after 22 iterations
Magnetization: 24.0000 μB (256.0000 up, 232.0000 down)
Absolute magnetization: 25.1550 μB (∫|ρ↑−ρ↓|, with the PAW one-centre terms)
E sigma→0 (E₀):  -156821.272839 eV

Our DFT code, spin-polarised r²SCAN+U with U in eV of Eu 3.65, polymorph S8, seeded moments: free atoms (some lines and columns)
Crystal: 54 atoms, lattice volume = 953.188 Å³
Starting moments: Σ|m| = 24.89 μB on 12 of 54 sites
SCF iter   1: F=-156663.171008 eV  dr2=2.26e2  M=28.135 μB ∫|m|=28.981 μB
SCF iter   2: F=-156774.069230 eV  dr2=7.15e1  M=24.000 μB ∫|m|=25.450 μB
SCF iter  11: F=-156812.215539 eV  dr2=9.44e0  M=24.000 μB ∫|m|=26.435 μB
SCF iter  21: F=-156821.336449 eV  dr2=3.98e-7  M=24.000 μB ∫|m|=25.220 μB
SCF converged after 21 iterations
Magnetization: 24.0000 μB (256.0000 up, 232.0000 down)
Absolute magnetization: 25.2201 μB (∫|ρ↑−ρ↓|, with the PAW one-centre terms)
E sigma→0 (E₀):  -156821.336449 eV

Our DFT code, spin-polarised r²SCAN+U with U in eV of Eu 3.65, polymorph S8, seeded moments: nominal charges (some lines and columns)
Crystal: 54 atoms, lattice volume = 953.188 Å³
Starting moments: Σ|m| = 23.69 μB on 12 of 54 sites
SCF iter   1: dr2=1.46e2  M=24.000 μB ∫|m|=25.048 μB
SCF iter   2: dr2=6.17e1  M=24.000 μB ∫|m|=25.277 μB
SCF iter  22: F=-156820.960931 eV  dr2=2.86e-5  M=24.000 μB ∫|m|=25.328 μB
SCF iter  42: F=-156820.960100 eV  dr2=2.29e-6  M=24.000 μB ∫|m|=25.327 μB
SCF converged after 42 iterations
Magnetization: 24.0000 μB (256.0000 up, 232.0000 down)
Absolute magnetization: 25.3245 μB (∫|ρ↑−ρ↓|, with the PAW one-centre terms)
E sigma→0 (E₀):  -156820.960100 eV

Our DFT code, spin-polarised r²SCAN+U with U in eV of Eu 3.65, polymorph S8, seeded moments: last state (some lines and columns)
Crystal: 54 atoms, lattice volume = 953.188 Å³
Starting moments: Σ|m| = 23.96 μB on 4 of 54 sites
SCF iter   1: dr2=1.45e2  M=24.000 μB ∫|m|=25.386 μB
SCF iter   2: dr2=6.19e1  M=24.000 μB ∫|m|=25.160 μB
SCF iter  10: F=-156821.308998 eV  dr2=1.76e-3  M=24.000 μB ∫|m|=25.195 μB
SCF iter  19: F=-156821.336296 eV  dr2=2.69e-6  M=24.000 μB ∫|m|=25.213 μB
SCF converged after 19 iterations
Magnetization: 24.0000 μB (256.0000 up, 232.0000 down)
Absolute magnetization: 25.2137 μB (∫|ρ↑−ρ↓|, with the PAW one-centre terms)
E sigma→0 (E₀):  -156821.336296 eV
